# A search for the voltage window for F1-420: Fe5Ni4O2F14

Its self-consistent runs, the preliminary ones and those for corrections included. Energies and band edges depend on the cutoff and k-points, and different programs and functionals share no zero
| Program | Functional | Cutoff (eV) | Cell | Å³/atom | k-points | Energy (eV) | Pressure (GPa) | Largest force (eV/Å) |
| --- | --- | --- | --- | --- | --- | --- | --- | --- |
| VASP | r2scan+rvv10 (spin) | 500 | Ni2F4 | 11.013 | 15 | −49.57130 |  | 0.0220 |
| VASP | r2scan+rvv10 (spin) | 600 | Ni2F4 | 10.957 | 12 | −49.61196 | −0.006 | 0.0001 |
| VASP | r2scan+rvv10 | 500 | Ni2F4 | 10.957 | 15 | −46.24056 |  | 0.0101 |
| VASP | r2scan+rvv10 (spin) | 500 | Ni2F4 | 10.957 | 15 | −49.57290 |  | 0.0072 |
| VASP | r2scan+rvv10 (spin) | 500 | Ni2F4 | 10.957 | 15 | −49.63571 |  | 0.0224 |
| VASP | r2scan+rvv10 (spin) | 500 | Ni4F8 | 10.957 | 9 | −99.21310 |  | 0.0619 |
| VASP | r2scan+rvv10 (spin) | 500 | Ni4F8 | 10.957 | 14 | −99.18633 |  | 0.0463 |
| VASP | r2scan+rvv10 (spin) | 500 | Ni2F4 | 10.957 | 16 | −49.57235 |  | 0.0079 |
| VASP | r2scan+rvv10 (spin) | 500 | Ni4F8 | 10.957 | 9 | −99.22373 |  | 0.1367 |
| VASP | r2scan+rvv10 (spin) | 600 | Ni2F4 | 10.957 | 42 | −49.67565 | −0.358 | 0.0312 |
| VASP | r2scan+rvv10 (spin) | 500 | Fe1Ni3 | 10.813 | 10 | −52.76735 |  | 0.0000 |
| VASP | r2scan+rvv10 (spin) | 600 | Fe1Ni3 | 10.695 | 19 | −52.90986 | −0.017 | 0.0000 |
| VASP | r2scan+rvv10 | 500 | Fe1Ni3 | 10.695 | 35 | −50.69724 |  | 0.0000 |
| VASP | r2scan+rvv10 (spin) | 500 | Fe1Ni3 | 10.695 | 35 | −52.76640 |  | 0.0000 |
| VASP | r2scan+rvv10 (spin) | 500 | Fe2Ni6 | 10.695 | 20 | −104.38504 |  | 0.0000 |
| VASP | r2scan+rvv10 (spin) | 500 | Fe1Ni3 | 10.695 | 40 | −52.76760 |  | 0.0000 |
| VASP | r2scan+rvv10 (spin) | 500 | Fe2Ni6 | 10.695 | 56 | −104.63525 |  | 0.0000 |
| VASP | r2scan+rvv10 (spin) | 500 | Fe1Ni3 | 10.695 | 44 | −52.76498 |  | 0.0000 |
| VASP | r2scan+rvv10 (spin) | 500 | Fe2Ni6 | 10.695 | 58 | −104.51468 |  | 0.0000 |
| VASP | r2scan+rvv10 (spin) | 600 | Fe1Ni3 | 10.695 | 110 | −52.90647 | 0.406 | 0.0000 |
| VASP | r2scan+rvv10 (spin) | 500 | Fe6O8 | 10.751 | 4 | −159.30043 |  | 0.0158 |
| VASP | r2scan+rvv10 (spin) | 600 | Fe6O8 | 10.684 | 8 | −159.68650 | 0.069 | 0.0109 |
| VASP | r2scan+rvv10 | 500 | Fe6O8 | 10.684 | 10 | −150.12415 |  | 0.5139 |
| VASP | r2scan+rvv10 (spin) | 500 | Fe6O8 | 10.684 | 10 | −159.29487 |  | 0.0166 |
| VASP | r2scan+rvv10 (spin) | 500 | Fe6O8 | 10.684 | 18 | −159.90878 |  | 0.4779 |
| VASP | r2scan+rvv10 (spin) | 500 | Fe6O8 | 10.684 | 10 | −160.63191 |  | 0.5359 |
| VASP | r2scan+rvv10 (spin) | 600 | Fe6O8 | 10.320 | 8 | −161.19191 | 0.100 | 0.0014 |
| VASP | r2scan+rvv10 (spin) | 600 | Fe6O8 | 10.320 | 20 | −161.19171 | −0.115 | 0.0290 |
| VASP | r2scan+rvv10 (spin) | 500 | Fe2Ni2F8 | 11.499 | 14 | −105.44856 |  | 0.0595 |
| VASP | r2scan+rvv10 (spin) | 600 | Fe2Ni2F8 | 11.438 | 14 | −105.59670 | −0.056 | 0.0113 |
| VASP | r2scan+rvv10 (spin) | 600 | Fe2Ni2F8 | 11.438 | 64 | −105.59727 | −0.061 | 0.0113 |
| VASP | r2scan+rvv10 | 500 | Fe2Ni2F8 | 11.438 | 26 | −98.01654 |  | 0.8262 |
| VASP | r2scan+rvv10 (spin) | 500 | Fe2Ni2F8 | 11.438 | 26 | −105.46277 |  | 0.0082 |
| VASP | r2scan+rvv10 (spin) | 500 | Fe2Ni2F8 | 11.438 | 26 | −105.51899 |  | 0.0565 |
| VASP | r2scan+rvv10 (spin) | 500 | Fe2Ni2F8 | 11.438 | 26 | −105.51488 |  | 0.0550 |
| VASP | r2scan+rvv10 (spin) | 500 | Fe2Ni2F8 | 11.438 | 26 | −105.58769 |  | 0.0479 |
| VASP | r2scan+rvv10 (spin) | 500 | Fe4Ni4F16 | 11.438 | 16 | −211.11158 |  | 0.0578 |
| VASP | r2scan+rvv10 (spin) | 500 | Fe2Ni2F8 | 11.438 | 26 | −105.46344 |  | 0.0078 |
| VASP | r2scan+rvv10 (spin) | 500 | Fe4Ni4F16 | 11.438 | 16 | −211.10884 |  | 0.0614 |
| VASP | r2scan+rvv10 (spin) | 600 | Fe2Ni2F8 | 11.438 | 53 | −105.72242 | −0.597 | 0.0617 |
| VASP | r2scan+rvv10 (spin) | 500 | Ni2F4 | 11.015 | 20 | −49.57163 |  | 0.0082 |
| VASP | r2scan+rvv10 (spin) | 600 | Ni2F4 | 10.912 | 16 | −49.61240 | 0.126 | 0.0004 |
| VASP | r2scan+rvv10 | 500 | Ni2F4 | 10.912 | 20 | −46.23547 |  | 0.0674 |
| VASP | r2scan+rvv10 (spin) | 500 | Ni2F4 | 10.912 | 20 | −49.57325 |  | 0.0028 |
| VASP | r2scan+rvv10 (spin) | 500 | Ni2F4 | 10.912 | 20 | −49.63451 |  | 0.0290 |
| VASP | r2scan+rvv10 (spin) | 500 | Ni4F8 | 10.912 | 12 | −99.21899 |  | 0.1341 |
| VASP | r2scan+rvv10 (spin) | 500 | Ni2F4 | 10.912 | 23 | −49.57471 |  | 0.0031 |
| VASP | r2scan+rvv10 (spin) | 500 | Ni4F8 | 10.912 | 16 | −99.21708 |  | 0.0487 |
| VASP | r2scan+rvv10 (spin) | 500 | Ni4F8 | 10.912 | 12 | −99.21323 |  | 0.0605 |
| VASP | r2scan+rvv10 (spin) | 500 | Ni4F8 | 10.912 | 15 | −99.22001 |  | 0.0397 |
| VASP | r2scan+rvv10 (spin) | 600 | Ni2F4 | 10.912 | 63 | −49.67395 | −0.353 | 0.0316 |
| VASP | r2scan+rvv10 (spin) | 500 | Ni8Fe1 | 10.623 | 11 | −114.53547 |  | 0.0339 |
| VASP | r2scan+rvv10 (spin) | 600 | Ni8Fe1 | 10.563 | 15 | −114.70332 | −0.030 | 0.0061 |
| VASP | r2scan+rvv10 | 500 | Ni8Fe1 | 10.563 | 42 | −111.96628 |  | 0.3050 |
| VASP | r2scan+rvv10 (spin) | 500 | Ni8Fe1 | 10.563 | 42 | −114.56387 |  | 0.0197 |
| VASP | r2scan+rvv10 (spin) | 500 | Ni8Fe1 | 10.563 | 42 | −113.48973 |  | 0.0942 |
| VASP | r2scan+rvv10 (spin) | 500 | Ni16Fe2 | 10.563 | 55 | −227.17855 |  | 0.3658 |
| VASP | r2scan+rvv10 (spin) | 500 | Ni8Fe1 | 10.563 | 46 | −114.55233 |  | 0.0215 |
| VASP | r2scan+rvv10 (spin) | 500 | Ni16Fe2 | 10.563 | 27 | −227.86290 |  | 0.1833 |
| VASP | r2scan+rvv10 (spin) | 500 | Ni16Fe2 | 10.563 | 42 | −228.07018 |  | 0.1783 |
| VASP | r2scan+rvv10 (spin) | 600 | Ni8Fe1 | 10.563 | 78 | −114.82458 | −0.845 | 0.0276 |
| VASP | r2scan+rvv10 (spin) | 500 | Fe4O6 | 10.229 | 13 | −111.10627 |  | 0.0813 |
| VASP | r2scan+rvv10 (spin) | 600 | Fe4O6 | 10.246 | 13 | −111.38241 | 0.034 | 0.0098 |
| VASP | r2scan+rvv10 (spin) | 600 | Fe4O6 | 10.246 | 32 | −111.38109 | 0.055 | 0.0086 |
| VASP | r2scan+rvv10 | 500 | Fe4O6 | 10.246 | 16 | −105.29700 |  | 0.7243 |
| VASP | r2scan+rvv10 (spin) | 500 | Fe4O6 | 10.246 | 16 | −111.11360 |  | 0.0332 |
| VASP | r2scan+rvv10 (spin) | 500 | Fe4O6 | 10.246 | 16 | −112.62895 |  | 0.1570 |
| VASP | r2scan+rvv10 (spin) | 500 | Fe4O6 | 10.246 | 16 | −112.04584 |  | 0.2175 |
| VASP | r2scan+rvv10 (spin) | 500 | Fe4O6 | 10.246 | 16 | −111.85829 |  | 0.4305 |
| VASP | r2scan+rvv10 (spin) | 500 | Fe8O12 | 10.246 | 20 | −223.94568 |  | 0.2149 |
| VASP | r2scan+rvv10 (spin) | 500 | Fe8O12 | 10.246 | 20 | −224.32247 |  | 0.3782 |
| VASP | r2scan+rvv10 (spin) | 600 | Fe4O6 | 9.866 | 6 | −113.00784 | 0.116 | 0.0030 |
| VASP | r2scan+rvv10 (spin) | 500 | Fe4Ni2F12 | 11.667 | 9 | −161.25613 |  | 0.1115 |
| VASP | r2scan+rvv10 (spin) | 600 | Fe4Ni2F12 | 11.619 | 9 | −161.52709 | −0.072 | 0.0212 |
| VASP | r2scan+rvv10 (spin) | 600 | Fe4Ni2F12 | 11.619 | 24 | −161.52689 | −0.070 | 0.0224 |
| VASP | r2scan+rvv10 | 500 | Fe4Ni2F12 | 11.619 | 12 | −149.65739 |  | 0.9837 |
| VASP | r2scan+rvv10 (spin) | 500 | Fe4Ni2F12 | 11.619 | 12 | −161.27243 |  | 0.0332 |
| VASP | r2scan+rvv10 (spin) | 500 | Fe4Ni2F12 | 11.619 | 12 | −161.44520 |  | 0.0437 |
| VASP | r2scan+rvv10 (spin) | 500 | Fe4Ni2F12 | 11.619 | 12 | −161.32521 |  | 0.0760 |
| VASP | r2scan+rvv10 (spin) | 500 | Fe4Ni2F12 | 11.619 | 12 | −161.38169 |  | 0.1047 |
| VASP | r2scan+rvv10 (spin) | 500 | Fe4Ni2F12 | 11.619 | 12 | −161.31239 |  | 0.0464 |
| VASP | r2scan+rvv10 (spin) | 600 | Fe4Ni2F12 | 11.619 | 18 | −161.70050 | −0.698 | 0.0530 |
| VASP | r2scan+rvv10 (spin) | 500 | Fe2F6 | 12.283 | 13 | −67.98417 |  | 0.0476 |
| VASP | r2scan+rvv10 (spin) | 600 | Fe2F6 | 11.910 | 10 | −68.11819 | 0.039 | 0.0014 |
| VASP | r2scan+rvv10 | 500 | Fe2F6 | 11.910 | 13 | −63.11580 |  | 0.6663 |
| VASP | r2scan+rvv10 (spin) | 500 | Fe2F6 | 11.910 | 13 | −67.98947 |  | 0.0117 |
| VASP | r2scan+rvv10 (spin) | 500 | Fe2F6 | 11.910 | 13 | −68.33159 |  | 0.1159 |
| VASP | r2scan+rvv10 (spin) | 500 | Fe4F12 | 11.910 | 16 | −136.20678 |  | 0.1328 |
| VASP | r2scan+rvv10 (spin) | 500 | Fe4F12 | 11.910 | 8 | −136.34068 |  | 0.2056 |
| VASP | r2scan+rvv10 (spin) | 500 | Fe4F12 | 11.910 | 16 | −136.43429 |  | 0.1441 |
| VASP | r2scan+rvv10 (spin) | 600 | Fe2F6 | 11.945 | 10 | −68.47522 | 0.005 | 0.0031 |
| VASP | r2scan+rvv10 (spin) | 500 | Fe2O1F3 | 11.515 | 24 | −57.91001 |  | 0.1225 |
| VASP | r2scan+rvv10 (spin) | 600 | Fe2O1F3 | 11.511 | 44 | −58.02919 | 0.066 | 0.0178 |
| VASP | r2scan+rvv10 | 500 | Fe2O1F3 | 11.511 | 64 | −54.30533 |  | 0.7553 |
| VASP | r2scan+rvv10 (spin) | 500 | Fe2O1F3 | 11.511 | 64 | −57.90893 |  | 0.0529 |
| VASP | r2scan+rvv10 (spin) | 500 | Fe2O1F3 | 11.511 | 64 | −58.22937 |  | 0.6934 |
| VASP | r2scan+rvv10 (spin) | 500 | Fe4O2F6 | 11.511 | 33 | −116.08829 |  | 0.7122 |
| VASP | r2scan+rvv10 (spin) | 500 | Fe4O2F6 | 11.511 | 40 | −115.82791 |  | 0.4773 |
| VASP | r2scan+rvv10 (spin) | 500 | Fe4O2F6 | 11.511 | 40 | −116.39030 |  | 0.6617 |
| VASP | r2scan+rvv10 (spin) | 500 | Fe4O2F6 | 11.511 | 52 | −116.37528 |  | 0.7483 |
| VASP | r2scan+rvv10 (spin) | 500 | Fe4O2F6 | 11.511 | 33 | −116.09243 |  | 0.7827 |
| VASP | r2scan+rvv10 (spin) | 600 | Fe2O1F3 | 11.299 | 44 | −58.38088 | 0.112 | 0.0110 |
| VASP | r2scan+rvv10 (spin) | 600 | Fe4O2F6 | 11.338 | 31 | −116.66422 | 0.078 | 0.0342 |
| VASP | r2scan+rvv10 (spin) | 600 | Fe2O1F3 | 11.299 | 193 | −58.37845 | 0.114 | 0.0389 |
| VASP | r2scan+rvv10 (spin) | 500 | Li3Fe6F18 | 10.758 | 10 | −227.13098 |  | 0.1450 |
| VASP | r2scan+rvv10 (spin) | 600 | Li3Fe6F18 | 10.644 | 10 | −227.51649 | 0.016 | 0.0171 |
| VASP | r2scan+rvv10 | 500 | Li3Fe6F18 | 10.644 | 11 | −214.42909 |  | 0.9974 |
| VASP | r2scan+rvv10 (spin) | 500 | Li3Fe6F18 | 10.644 | 11 | −227.19589 |  | 0.0214 |
| VASP | r2scan+rvv10 (spin) | 500 | Li3Fe6F18 | 10.644 | 11 | −227.43715 |  | 0.0723 |
| VASP | r2scan+rvv10 (spin) | 500 | Li3Fe6F18 | 10.644 | 16 | −227.33652 |  | 0.1145 |
| VASP | r2scan+rvv10 (spin) | 600 | Li3Fe6F18 | 10.644 | 31 | −227.75580 | −0.628 | 0.0867 |
| VASP | r2scan+rvv10 (spin) | 500 | Ni5Fe1 | 10.700 | 22 | −77.44446 |  | 0.0518 |
| VASP | r2scan+rvv10 (spin) | 600 | Ni5Fe1 | 10.602 | 33 | −77.65836 | 0.088 | 0.0012 |
| VASP | r2scan+rvv10 | 500 | Ni5Fe1 | 10.602 | 80 | −75.27886 |  | 0.4696 |
| VASP | r2scan+rvv10 (spin) | 500 | Ni5Fe1 | 10.602 | 80 | −77.45276 |  | 0.0361 |
| VASP | r2scan+rvv10 (spin) | 500 | Ni5Fe1 | 10.602 | 80 | −77.45276 |  | 0.0378 |
| VASP | r2scan+rvv10 (spin) | 500 | Ni10Fe2 | 10.602 | 50 | −153.69063 |  | 0.1522 |
| VASP | r2scan+rvv10 (spin) | 500 | Ni5Fe1 | 10.602 | 90 | −77.45833 |  | 0.0378 |
| VASP | r2scan+rvv10 (spin) | 500 | Ni10Fe2 | 10.602 | 80 | −153.60515 |  | 0.3110 |
| VASP | r2scan+rvv10 (spin) | 500 | Ni5Fe1 | 10.602 | 100 | −77.45280 |  | 0.0464 |
| VASP | r2scan+rvv10 (spin) | 500 | Ni10Fe2 | 10.602 | 54 | −154.22811 |  | 0.2340 |
| VASP | r2scan+rvv10 (spin) | 500 | Ni5Fe1 | 10.602 | 84 | −77.46094 |  | 0.0470 |
| VASP | r2scan+rvv10 (spin) | 500 | Ni10Fe2 | 10.602 | 63 | −153.40527 |  | 0.2068 |
| VASP | r2scan+rvv10 (spin) | 500 | Ni10Fe2 | 10.602 | 40 | −153.57566 |  | 0.1407 |
| VASP | r2scan+rvv10 (spin) | 600 | Ni5Fe1 | 10.602 | 136 | −77.66420 | −0.265 | 0.0310 |
| VASP | r2scan+rvv10 (spin) | 500 | Fe2O2F2 | 11.070 | 20 | −59.67474 |  | 0.0543 |
| VASP | r2scan+rvv10 (spin) | 600 | Fe2O2F2 | 11.113 | 20 | −59.81402 | −0.052 | 0.0076 |
| VASP | r2scan+rvv10 (spin) | 600 | Fe2O2F2 | 11.113 | 84 | −59.81420 | −0.015 | 0.0089 |
| VASP | r2scan+rvv10 | 500 | Fe2O2F2 | 11.113 | 35 | −56.59171 |  | 0.9408 |
| VASP | r2scan+rvv10 (spin) | 500 | Fe2O2F2 | 11.113 | 35 | −59.67854 |  | 0.0073 |
| VASP | r2scan+rvv10 (spin) | 500 | Fe2O2F2 | 11.113 | 35 | −60.29819 |  | 0.7058 |
| VASP | r2scan+rvv10 (spin) | 500 | Fe4O4F4 | 11.113 | 26 | −120.42306 |  | 0.6854 |
| VASP | r2scan+rvv10 (spin) | 500 | Fe4O4F4 | 11.113 | 22 | −120.48880 |  | 0.7741 |
| VASP | r2scan+rvv10 (spin) | 500 | Fe4O4F4 | 11.113 | 26 | −120.40102 |  | 0.7083 |
| VASP | r2scan+rvv10 (spin) | 500 | Fe4O4F4 | 11.113 | 22 | −119.51882 |  | 0.0746 |
| VASP | r2scan+rvv10 (spin) | 500 | Fe4O4F4 | 11.113 | 26 | −120.40397 |  | 0.7172 |
| VASP | r2scan+rvv10 (spin) | 500 | Fe4O4F4 | 11.113 | 24 | −120.39133 |  | 0.7767 |
| VASP | r2scan+rvv10 (spin) | 600 | Fe2O2F2 | 10.780 | 16 | −60.51371 | 0.126 | 0.0060 |
| VASP | r2scan+rvv10 (spin) | 600 | Fe4O4F4 | 10.823 | 10 | −120.92259 | 0.027 | 0.0094 |
| VASP | r2scan+rvv10 (spin) | 500 | Li2Fe2Ni2F12 | 10.686 | 9 | −144.62699 |  | 0.0695 |
| VASP | r2scan+rvv10 (spin) | 600 | Li2Fe2Ni2F12 | 10.643 | 6 | −144.78910 | 0.006 | 0.0105 |
| VASP | r2scan+rvv10 | 500 | Li2Fe2Ni2F12 | 10.643 | 9 | −136.81609 |  | 0.8212 |
| VASP | r2scan+rvv10 (spin) | 500 | Li2Fe2Ni2F12 | 10.643 | 9 | −144.62476 |  | 0.0391 |
| VASP | r2scan+rvv10 (spin) | 500 | Li2Fe2Ni2F12 | 10.643 | 9 | −144.80665 |  | 0.1039 |
| VASP | r2scan+rvv10 (spin) | 500 | Li2Fe2Ni2F12 | 10.643 | 9 | −144.63243 |  | 0.0580 |
| VASP | r2scan+rvv10 (spin) | 500 | Li2Fe2Ni2F12 | 10.643 | 9 | −144.81227 |  | 0.1024 |
| VASP | r2scan+rvv10 (spin) | 500 | Li4Fe4Ni4F24 | 10.643 | 5 | −289.48736 |  | 0.1434 |
| VASP | r2scan+rvv10 (spin) | 500 | Li2Fe2Ni2F12 | 10.643 | 10 | −144.63105 |  | 0.0397 |
| VASP | r2scan+rvv10 (spin) | 500 | Li4Fe4Ni4F24 | 10.643 | 5 | −289.47730 |  | 0.1534 |
| VASP | r2scan+rvv10 (spin) | 600 | Li2Fe2Ni2F12 | 10.643 | 18 | −144.97838 | −0.530 | 0.1098 |
| VASP | r2scan+rvv10 (spin) | 500 | Fe6O8 | 10.750 | 4 | −159.30087 |  | 0.0316 |
| VASP | r2scan+rvv10 (spin) | 600 | Fe6O8 | 10.683 | 8 | −159.68686 | −0.017 | 0.0126 |
| VASP | r2scan+rvv10 | 500 | Fe6O8 | 10.683 | 10 | −150.12864 |  | 0.5135 |
| VASP | r2scan+rvv10 (spin) | 500 | Fe6O8 | 10.683 | 10 | −159.29549 |  | 0.0145 |
| VASP | r2scan+rvv10 (spin) | 500 | Fe6O8 | 10.683 | 18 | −159.90998 |  | 0.4772 |
| VASP | r2scan+rvv10 (spin) | 500 | Fe6O8 | 10.683 | 10 | −160.63379 |  | 0.5348 |
| VASP | r2scan+rvv10 (spin) | 600 | Fe6O8 | 10.318 | 8 | −161.19069 | 0.045 | 0.0043 |
| VASP | r2scan+rvv10 (spin) | 600 | Fe6O8 | 10.318 | 20 | −161.19219 | −0.091 | 0.0314 |
| VASP | r2scan+rvv10 (spin) | 500 | Li1Fe5F12 | 11.486 | 12 | −159.59552 |  | 0.1279 |
| VASP | r2scan+rvv10 (spin) | 600 | Li1Fe5F12 | 11.451 | 15 | −159.87742 | 0.043 | 0.0178 |
| VASP | r2scan+rvv10 | 500 | Li1Fe5F12 | 11.451 | 20 | −149.56809 |  | 1.8103 |
| VASP | r2scan+rvv10 (spin) | 500 | Li1Fe5F12 | 11.451 | 20 | −159.60765 |  | 0.0406 |
| VASP | r2scan+rvv10 (spin) | 500 | Li1Fe5F12 | 11.451 | 20 | −159.78923 |  | 0.1035 |
| VASP | r2scan+rvv10 (spin) | 500 | Li1Fe5F12 | 11.451 | 20 | −159.67053 |  | 0.0604 |
| VASP | r2scan+rvv10 (spin) | 500 | Li1Fe5F12 | 11.451 | 20 | −159.70962 |  | 0.1071 |
| VASP | r2scan+rvv10 (spin) | 500 | Li2Fe10F24 | 11.451 | 13 | −319.28507 |  | 0.5065 |
| VASP | r2scan+rvv10 (spin) | 600 | Li1Fe5F12 | 11.404 | 15 | −160.06233 | 0.005 | 0.0252 |
| VASP | r2scan+rvv10 (spin) | 600 | Li1Fe5F12 | 11.404 | 50 | −160.06283 | 0.003 | 0.0264 |
